# A search for the first reaction for F1-1: Sr3Sn2Mo7O28

Its self-consistent runs, the preliminary ones and those for corrections included. Energies and band edges depend on the cutoff and k-points, and different programs and functionals share no zero
| Program | Functional | Cutoff (eV) | Cell | Å³/atom | k-points | Energy (eV) | Pressure (GPa) | Largest force (eV/Å) |
| --- | --- | --- | --- | --- | --- | --- | --- | --- |
| VASP | r2scan+rvv10 (spin) | 500 | Mo8O24 | 13.628 | 8 | −418.47208 |  | 0.2303 |
| VASP | r2scan+rvv10 | 600 | Mo8O24 | 12.760 | 5 | −418.72739 | 0.097 | 0.0212 |
| VASP | r2scan+rvv10 | 600 | Mo8O24 | 12.760 | 20 | −418.75493 | 0.045 | 0.0512 |
| VASP | r2scan+rvv10 (spin) | 500 | Sn2O4 | 12.091 | 15 | −83.33456 |  | 0.0493 |
| VASP | r2scan+rvv10 | 600 | Sn2O4 | 12.034 | 12 | −83.33603 | −0.226 | 0.0032 |
| VASP | r2scan+rvv10 | 600 | Sn2O4 | 12.034 | 42 | −83.34061 | −0.148 | 0.0051 |
| VASP | r2scan+rvv10 (spin) | 500 | Sr2Mo2O8 | 14.609 | 14 | −172.21588 |  | 0.2178 |
| VASP | r2scan+rvv10 | 600 | Sr2Mo2O8 | 14.387 | 8 | −172.25520 | 0.133 | 0.0395 |
| VASP | r2scan+rvv10 | 600 | Sr2Mo2O8 | 14.387 | 44 | −172.25638 | 0.135 | 0.0398 |
| VASP | r2scan+rvv10 (spin) | 500 | Mo4O12 | 12.693 | 10 | −208.95015 |  | 0.0631 |
| VASP | r2scan+rvv10 | 600 | Mo4O12 | 12.359 | 8 | −208.99247 | −0.015 | 0.0135 |
| VASP | r2scan+rvv10 | 600 | Mo4O12 | 12.359 | 32 | −209.00027 | −0.042 | 0.0364 |
| VASP | r2scan+rvv10 | 600 | O1H2 | 650.000 | 1 | −15.06426 | −0.002 | 0.0012 |
| VASP | r2scan+rvv10 (spin) | 500 | H24O12 | 7.553 | 6 | −189.25167 |  | 0.1471 |
| VASP | r2scan+rvv10 | 600 | H24O12 | 7.623 | 6 | −189.36414 | 0.038 | 0.0126 |
| VASP | r2scan+rvv10 | 600 | H24O12 | 7.623 | 16 | −189.36403 | −0.232 | 0.0126 |
| VASP | r2scan+rvv10 (spin) | 500 | H24O12 | 7.799 | 6 | −189.14530 |  | 0.1302 |
| VASP | r2scan+rvv10 | 600 | H24O12 | 7.701 | 6 | −189.29033 | 0.054 | 0.0072 |
| VASP | r2scan+rvv10 | 600 | H24O12 | 7.701 | 18 | −189.29000 | −0.189 | 0.0077 |
| VASP | r2scan+rvv10 (spin) | 500 | H8O4 | 6.227 | 12 | −63.04217 |  | 0.1829 |
| VASP | r2scan+rvv10 | 600 | H8O4 | 6.065 | 12 | −63.09342 | 0.128 | 0.0228 |
| VASP | r2scan+rvv10 | 600 | H8O4 | 6.065 | 40 | −63.09322 | −0.156 | 0.0229 |
| VASP | r2scan+rvv10 (spin) | 500 | H4Mo2O8 | 11.565 | 19 | −135.88255 |  | 0.1696 |
| VASP | r2scan+rvv10 | 600 | H4Mo2O8 | 10.821 | 13 | −135.98348 | −0.033 | 0.0079 |
| VASP | r2scan+rvv10 | 600 | H4Mo2O8 | 10.830 | 14 | −135.98411 | 0.009 | 0.0029 |
| VASP | r2scan+rvv10 | 600 | H4Mo2O8 | 10.830 | 71 | −135.98395 | −0.092 | 0.0032 |
| VASP | r2scan+rvv10 (spin) | 500 | Mo4O12 | 13.665 | 10 | −209.17917 |  | 0.2299 |
| VASP | r2scan+rvv10 | 600 | Mo4O12 | 12.648 | 8 | −209.39452 | −0.095 | 0.0228 |
| VASP | r2scan+rvv10 | 600 | Mo4O12 | 12.620 | 8 | −209.39531 | 0.076 | 0.0082 |
| VASP | r2scan+rvv10 | 600 | Mo4O12 | 12.620 | 33 | −209.39902 | 0.001 | 0.0266 |
| VASP | r2scan+rvv10 (spin) | 500 | Sn12O24 | 12.013 | 6 | −499.65001 |  | 0.0406 |
| VASP | r2scan+rvv10 | 600 | Sn12O24 | 11.934 | 6 | −499.66321 | 0.078 | 0.0116 |
| VASP | r2scan+rvv10 | 600 | Sn12O24 | 11.934 | 18 | −499.67825 | 0.075 | 0.0100 |
